# Phonons of Cu3Br4 in DFT: Na9CaCu9Hg6Pd2Br36

Calculated with VASP (r²SCAN+rVV10) and phonopy.

## The displacements

| Run | Atom | Displacement (Å) | Energy above the undisplaced cell (meV) | Restoring force over displacement (eV/Å²) | Electronic steps |
| --- | --- | --- | --- | --- | --- |
| 1 | Br 1 | 0.0200 0.0000 0.0000 | 1.05 | 5.473 | 23 |
| 2 | Cu 33 | 0.0141 0.0000 0.0141 | 0.91 | 4.489 | 23 |
| 3 | Br 1 | −0.0200 0.0000 0.0000 | 1.12 | 5.380 | 23 |
| 4 | Cu 33 | −0.0141 0.0000 −0.0141 | 0.92 | 4.481 | 27 |

## The run that the report quotes

```
DAV:  17    -0.694315394952E+03    0.20603E-03   -0.97920E-04  7952   0.272E-01    0.114E-01
DAV:  18    -0.694315381256E+03    0.13696E-04   -0.61314E-04  9424   0.169E-01    0.752E-02
DAV:  19    -0.694315381395E+03   -0.13910E-06   -0.21630E-04  7920   0.976E-02    0.574E-02
DAV:  20    -0.694315382797E+03   -0.14022E-05   -0.11104E-04  8784   0.583E-02    0.447E-02
DAV:  21    -0.694315376317E+03    0.64800E-05   -0.50982E-05  8672   0.683E-02    0.247E-02
DAV:  22    -0.694315378004E+03   -0.16862E-05   -0.20397E-05  6232   0.343E-02    0.199E-02
DAV:  23    -0.694315378211E+03   -0.20774E-06   -0.80577E-06  4504   0.236E-02
   1 F= -.69431538E+03 E0= -.69419277E+03  d E =-.245224E+00
```

```
  FREE ENERGIE OF THE ION-ELECTRON SYSTEM (eV)
  ---------------------------------------------------
  free  energy   TOTEN  =      -694.31537821 eV

  energy  without entropy=     -694.07015450  energy(sigma->0) =     -694.19276635
 POSITION                                       TOTAL-FORCE (eV/Angst)
 -----------------------------------------------------------------------------------
      0.00000      0.00000      2.74961        -0.001102      0.000535     -0.000050
      5.49923      0.00000      2.74961         0.023065     -0.024663     -0.022747
      0.00000      5.49923      2.74961         0.000025      0.000340     -0.000238
      5.49923      5.49923      2.74961         0.000303     -0.000378      0.000027
      0.00000      0.00000      8.24884        -0.000711     -0.001002      0.000495
      5.49923      0.00000      8.24884         0.000592      0.000192     -0.000506
      0.00000      5.49923      8.24884         0.000216      0.000052     -0.000178
      5.49923      5.49923      8.24884         0.000838     -0.000013      0.000338
      2.74961      0.00000      0.00000         0.000008      0.000438     -0.000502
      8.24884      0.00000      0.00000        -0.000426      0.000690      0.000457
      2.74961      5.49923      0.00000         0.000427     -0.000152      0.000152
      8.24884      5.49923      0.00000         0.000336      0.000215     -0.000215
      2.74961      0.00000      5.49923         0.015988      0.018180     -0.018180
      8.24884      0.00000      5.49923        -0.001617     -0.000517      0.000517
      2.74961      5.49923      5.49923         0.000008      0.000502     -0.000438
      8.24884      5.49923      5.49923        -0.000426     -0.000457     -0.000690
      0.00000      2.74961      0.00000         0.000025      0.000238     -0.000340
      5.49923      2.74961      0.00000         0.000303     -0.000027      0.000378
      0.00000      8.24884      0.00000         0.000216      0.000178     -0.000052
      5.49923      8.24884      0.00000         0.000838     -0.000338      0.000013
      0.00000      2.74961      5.49923        -0.001102      0.000050     -0.000535
      5.49923      2.74961      5.49923         0.023065      0.022747      0.024663
      0.00000      8.24884      5.49923        -0.000711     -0.000495      0.001002
      5.49923      8.24884      5.49923         0.000592      0.000506     -0.000192
      4.10604      1.41319      4.08604        -0.112326     -0.020523      0.020523
      9.58527      1.41319      4.08604        -0.002530      0.002226     -0.002226
      4.08604      6.91242      4.08604        -0.003287      0.002294     -0.002404
      9.58527      6.91242      4.08604        -0.002260      0.002630     -0.002568
      4.08604      1.41319      9.58527        -0.003287      0.002404     -0.002294
      9.58527      1.41319      9.58527        -0.002260      0.002568     -0.002630
      4.08604      6.91242      9.58527        -0.002675      0.002833     -0.002833
      9.58527      6.91242      9.58527        -0.003045      0.002783     -0.002783
      1.41319      4.08604      4.08604         0.006014     -0.005190     -0.001577
      6.91242      4.08604      4.08604         0.009608      0.005669     -0.002570
      1.41319      9.58527      4.08604         0.010390      0.005375     -0.002702
      6.91242      9.58527      4.08604         0.010144     -0.009198     -0.001270
      1.41319      4.08604      9.58527         0.002046     -0.002888     -0.002489
      6.91242      4.08604      9.58527         0.001683     -0.002830     -0.003303
      1.41319      9.58527      9.58527         0.002629     -0.002197     -0.002362
      6.91242      9.58527      9.58527         0.002273     -0.002730     -0.001947
      1.41319      1.41319      1.41319         0.006014      0.001577      0.005190
      6.91242      1.41319      1.41319         0.009608      0.002570     -0.005669
      1.41319      6.91242      1.41319         0.002046      0.002489      0.002888
      6.91242      6.91242      1.41319         0.001683      0.003303      0.002830
      1.41319      1.41319      6.91242         0.010390      0.002702     -0.005375
      6.91242      1.41319      6.91242         0.010144      0.001270      0.009198
      1.41319      6.91242      6.91242         0.002629      0.002362      0.002197
      6.91242      6.91242      6.91242         0.002273      0.001947      0.002730
      4.08604      4.08604      1.41319        -0.002444     -0.001949      0.001949
      9.58527      4.08604      1.41319        -0.002450     -0.002728      0.002728
      4.08604      9.58527      1.41319        -0.001265     -0.002604      0.002701
      9.58527      9.58527      1.41319        -0.002866     -0.002623      0.002420
      4.08604      4.08604      6.91242        -0.001265     -0.002701      0.002604
      9.58527      4.08604      6.91242        -0.002866     -0.002420      0.002623
      4.08604      9.58527      6.91242        -0.002502     -0.001096      0.001096
      9.58527      9.58527      6.91242        -0.002992     -0.002147      0.002147
 -----------------------------------------------------------------------------------
    total drift:                                0.001087     -0.000011      0.000008
```

## Frequencies at the wave vectors that the supercell holds, in THz

(0.500, 0.500, 0.500): 1.09 1.09 1.09 1.26 1.26 1.41 1.41 1.41 2.98 4.29 4.29 4.29 5.11 5.26 5.26 5.42 5.42 5.42 5.81 5.81 5.81

(0.000, 0.500, 0.500): 1.20 1.31 1.31 1.31 1.86 1.90 1.90 2.07 2.39 4.14 4.14 4.23 5.05 5.35 5.38 5.42 5.45 5.45 5.73 5.85 5.85

(0.500, 0.000, 0.000): 1.31 1.31 1.45 1.45 1.81 1.84 1.84 2.00 2.33 3.57 4.22 4.91 4.91 5.14 5.21 5.21 5.58 5.62 5.64 5.64 5.94

Further known sources of error: the electrons' incomplete convergence.
